# Thermal conductivity of the lattice: Ge2Bi3Sb3F32, polymorph S10

The nominal charges in Ge2Bi3Sb3F32 are Ge +4, Bi +3, Sb +5 and F -1.

Thermal conductivity of the lattice of polymorph S10, from three-phonon and isotope scattering in the learned potential (phono3py, relaxation times, with the terms between branches)
| T (K) | Mean over directions (W/(m K)) | Share from coherence between branches |
| --- | --- | --- |
| 100 | 0.489 | 30% |
| 200 | 0.452 | 58% |
| 300 | 0.477 | 70% |
| 600 | 0.532 | 85% |
| 900 | 0.571 | 90% |

At 300 K, in W/(m K)
| Mean | Error bar | Along a | Along b | Along c | Mean with 30 nm grains |
| --- | --- | --- | --- | --- | --- |
| 0.48 | ±0.06 | 0.503 | 0.430 | 0.487 | 0.463 |

Sources of the error bar of S10, added in quadrature
| Source | Arithmetic | Change (W/(m K)) |
| --- | --- | --- |
| Mesh, carried on to an endless one | (0.477 − 0.453)/(∛(125/48) − 1) | 0.064 |
| Range of the constants | 0.461 − 0.453 | 0.008 |

Diffusivity κ/C and effusivity √(κC) of S10, from the mean conductivity and the harmonic heat capacity
| T (K) | κ (W/(m K)) | C (MJ/(m³ K)) | Diffusivity (mm²/s) | Effusivity (W √s/(m² K)) |
| --- | --- | --- | --- | --- |
| 100 | 0.489 | 1.17 | 0.418 | 760 |
| 300 | 0.477 | 2.20 | 0.217 | 1020 |
| 600 | 0.532 | 2.55 | 0.209 | 1160 |

The modes of S10 at 300 K, with medians weighted by the heat carried as particles
| Median frequency (THz) | Speed (km/s) | Lifetime (ps) | Mean free path (nm) |
| --- | --- | --- | --- |
| 1.0 | 1.17 | 1.4 | 1.4 |

Anharmonicity of S10
| T (K) | Width ÷ frequency, capped at 100%, mean by heat capacity | Heat capacity in overdamped modes | Anharmonic share of the rms force |
| --- | --- | --- | --- |
| 100 | 2.4% | 0.0% | 23% |
| 300 | 5.6% | 0.0% | 40% |
| 600 | 10.4% | 0.0% | 54% |

Limits and warnings
The bar is the mean's alone, and covers the mesh and the range of the third-order constants, but those constants weren't tested against DFT for S10. It doesn't cover the harmonic supercell's size, four-phonon scattering, the shift of frequencies with temperature or defects, which may matter more.
The formula for the coherence counts beating within one layer, chain or molecular unit as flow, even where no force joins that unit to the next. So it can overstate the conductivity across weak bonds, and with it the mean, which the bar doesn't cover.
With the force constants interpolated between the supercell's own wave vectors, S10 has imaginary modes down to 0.21i THz, which are left out of any sum that meets them. At q = (0, 0, 1/6) in the conventional cell's reciprocal axes, interpolation gives 0.21i THz, and a supercell that holds that wave vector gives 0.19 THz. So that mode is an artefact of the interpolation.
In S10 54% of the rms force at 600 K isn't harmonic, so its values at that temperature and above are rough.
For F in S10 44% of the rms force isn't harmonic at 300 K, so that element's motion is rough from there.
No separate long-range electric term is added to the phonons, so the splitting of longitudinal from transverse optical modes is missing at Γ and rough near it.
The values are for a perfect crystal, and assume that the phase survives at each temperature.

Wall time and hardware
The test of anharmonicity, the third-order constants and phono3py's three runs, in the learned potential, for S10 (40 atoms in the cell): 1,141 s on one H100 and 20 CPU cores, both shared with up to five other calculations.


